# Phonons of F1-1 in DFT: Hg2Ge3Ru3Pb4F44

Calculated with VASP (r²SCAN+rVV10) and phonopy.

## The displacements

| Run | Atom | Displacement (Å) | Energy above the undisplaced cell (meV) | Restoring force over displacement (eV/Å²) | Electronic steps |
| --- | --- | --- | --- | --- | --- |
| 1 | F 1 | 0.0200 0.0000 0.0000 | 3.75 | 18.902 | 25 |
| 2 | F 1 | 0.0035 0.0197 0.0000 | 1.06 | 5.251 | 25 |
| 3 | F 1 | 0.0039 0.0033 0.0193 | 1.44 | 7.550 | 25 |
| 4 | F 2 | 0.0200 0.0000 0.0000 | 4.52 | 21.425 | 25 |
| 5 | F 2 | 0.0035 0.0197 0.0000 | 1.42 | 6.686 | 25 |
| 6 | F 2 | 0.0039 0.0033 0.0193 | 1.04 | 5.378 | 25 |
| 7 | F 3 | 0.0200 0.0000 0.0000 | 1.13 | 5.408 | 25 |
| 8 | F 3 | 0.0035 0.0197 0.0000 | 4.10 | 19.483 | 26 |
| 9 | F 3 | 0.0039 0.0033 0.0193 | 0.81 | 3.934 | 25 |
| 10 | F 4 | 0.0200 0.0000 0.0000 | 2.79 | 13.182 | 25 |
| 11 | F 4 | 0.0035 0.0197 0.0000 | 0.90 | 4.461 | 26 |
| 12 | F 4 | 0.0039 0.0033 0.0193 | 1.29 | 6.930 | 26 |
| 13 | F 5 | 0.0200 0.0000 0.0000 | 1.11 | 5.845 | 25 |
| 14 | F 5 | 0.0035 0.0197 0.0000 | 0.92 | 4.778 | 26 |
| 15 | F 5 | 0.0039 0.0033 0.0193 | 3.14 | 15.607 | 25 |
| 16 | F 6 | 0.0200 0.0000 0.0000 | 0.97 | 5.036 | 25 |
| 17 | F 6 | 0.0035 0.0197 0.0000 | 2.24 | 11.222 | 25 |
| 18 | F 6 | 0.0039 0.0033 0.0193 | 2.53 | 12.546 | 25 |
| 19 | F 7 | 0.0200 0.0000 0.0000 | 0.75 | 3.491 | 26 |
| 20 | F 7 | 0.0035 0.0197 0.0000 | 1.83 | 9.379 | 25 |
| 21 | F 7 | 0.0039 0.0033 0.0193 | 2.31 | 11.232 | 26 |
| 22 | F 8 | 0.0200 0.0000 0.0000 | 1.46 | 7.477 | 26 |
| 23 | F 8 | 0.0035 0.0197 0.0000 | 1.00 | 4.438 | 26 |
| 24 | F 8 | 0.0039 0.0033 0.0193 | 3.07 | 16.457 | 25 |
| 25 | F 9 | 0.0200 0.0000 0.0000 | 1.72 | 8.716 | 26 |
| 26 | F 9 | 0.0035 0.0197 0.0000 | 1.30 | 6.189 | 25 |
| 27 | F 9 | 0.0039 0.0033 0.0193 | 1.37 | 7.110 | 26 |
| 28 | F 10 | 0.0200 0.0000 0.0000 | 3.80 | 17.468 | 25 |
| 29 | F 10 | 0.0035 0.0197 0.0000 | 2.07 | 8.496 | 25 |
| 30 | F 10 | 0.0039 0.0033 0.0193 | 1.20 | 5.051 | 25 |
| 31 | F 11 | 0.0200 0.0000 0.0000 | 0.90 | 4.421 | 25 |
| 32 | F 11 | 0.0035 0.0197 0.0000 | 3.90 | 19.865 | 25 |
| 33 | F 11 | 0.0039 0.0033 0.0193 | 0.73 | 3.738 | 25 |
| 34 | F 12 | 0.0200 0.0000 0.0000 | 1.06 | 5.318 | 26 |
| 35 | F 12 | 0.0035 0.0197 0.0000 | 1.20 | 5.948 | 26 |
| 36 | F 12 | 0.0039 0.0033 0.0193 | 2.60 | 13.415 | 25 |
| 37 | F 13 | 0.0200 0.0000 0.0000 | 1.90 | 9.419 | 25 |
| 38 | F 13 | 0.0035 0.0197 0.0000 | 5.52 | 26.510 | 25 |
| 39 | F 13 | 0.0039 0.0033 0.0193 | 1.12 | 5.341 | 25 |
| 40 | F 14 | 0.0200 0.0000 0.0000 | 3.54 | 17.941 | 25 |
| 41 | F 14 | 0.0035 0.0197 0.0000 | 1.85 | 8.896 | 25 |
| 42 | F 14 | 0.0039 0.0033 0.0193 | 0.90 | 4.126 | 25 |
| 43 | F 15 | 0.0200 0.0000 0.0000 | 1.06 | 5.082 | 26 |
| 44 | F 15 | 0.0035 0.0197 0.0000 | 3.54 | 17.542 | 26 |
| 45 | F 15 | 0.0039 0.0033 0.0193 | 0.83 | 4.406 | 26 |
| 46 | F 16 | 0.0200 0.0000 0.0000 | 1.17 | 5.846 | 25 |
| 47 | F 16 | 0.0035 0.0197 0.0000 | 3.35 | 17.651 | 25 |
| 48 | F 16 | 0.0039 0.0033 0.0193 | 0.63 | 3.919 | 25 |
| 49 | F 17 | 0.0200 0.0000 0.0000 | 3.78 | 19.880 | 25 |
| 50 | F 17 | 0.0035 0.0197 0.0000 | 1.27 | 6.524 | 26 |
| 51 | F 17 | 0.0039 0.0033 0.0193 | 0.71 | 4.401 | 26 |
| 52 | F 18 | 0.0200 0.0000 0.0000 | 1.09 | 6.631 | 25 |
| 53 | F 18 | 0.0035 0.0197 0.0000 | 0.42 | 1.795 | 26 |
| 54 | F 18 | 0.0039 0.0033 0.0193 | 1.06 | 7.034 | 25 |
| 55 | F 19 | 0.0200 0.0000 0.0000 | 3.57 | 17.697 | 25 |
| 56 | F 19 | 0.0035 0.0197 0.0000 | 0.98 | 5.010 | 25 |
| 57 | F 19 | 0.0039 0.0033 0.0193 | 1.16 | 6.342 | 25 |
| 58 | F 20 | 0.0200 0.0000 0.0000 | 2.05 | 10.582 | 25 |
| 59 | F 20 | 0.0035 0.0197 0.0000 | 0.65 | 3.012 | 25 |
| 60 | F 20 | 0.0039 0.0033 0.0193 | 1.80 | 9.356 | 26 |
| 61 | F 21 | 0.0200 0.0000 0.0000 | 0.79 | 3.908 | 25 |
| 62 | F 21 | 0.0035 0.0197 0.0000 | 2.04 | 10.150 | 25 |
| 63 | F 21 | 0.0039 0.0033 0.0193 | 1.43 | 7.230 | 25 |
| 64 | F 22 | 0.0200 0.0000 0.0000 | 0.79 | 3.526 | 25 |
| 65 | F 22 | 0.0035 0.0197 0.0000 | 0.81 | 4.760 | 25 |
| 66 | F 22 | 0.0039 0.0033 0.0193 | 1.31 | 7.759 | 25 |
| 67 | F 23 | 0.0200 0.0000 0.0000 | 2.22 | 11.145 | 25 |
| 68 | F 23 | 0.0035 0.0197 0.0000 | 0.34 | 1.890 | 25 |
| 69 | F 23 | 0.0039 0.0033 0.0193 | 5.88 | 29.576 | 25 |
| 70 | F 24 | 0.0200 0.0000 0.0000 | 2.30 | 11.669 | 25 |
| 71 | F 24 | 0.0035 0.0197 0.0000 | 0.49 | 2.514 | 26 |
| 72 | F 24 | 0.0039 0.0033 0.0193 | 0.93 | 3.705 | 25 |
| 73 | F 25 | 0.0200 0.0000 0.0000 | 1.26 | 6.654 | 26 |
| 74 | F 25 | 0.0035 0.0197 0.0000 | 2.88 | 14.435 | 25 |
| 75 | F 25 | 0.0039 0.0033 0.0193 | 0.95 | 4.206 | 25 |
| 76 | F 26 | 0.0200 0.0000 0.0000 | 5.03 | 25.461 | 26 |
| 77 | F 26 | 0.0035 0.0197 0.0000 | 1.70 | 8.344 | 26 |
| 78 | F 26 | 0.0039 0.0033 0.0193 | 0.92 | 4.123 | 26 |
| 79 | F 27 | 0.0200 0.0000 0.0000 | 0.66 | 3.282 | 25 |
| 80 | F 27 | 0.0035 0.0197 0.0000 | 5.10 | 25.656 | 25 |
| 81 | F 27 | 0.0039 0.0033 0.0193 | 0.78 | 3.599 | 25 |
| 82 | F 28 | 0.0200 0.0000 0.0000 | 0.84 | 4.437 | 25 |
| 83 | F 28 | 0.0035 0.0197 0.0000 | 1.90 | 9.643 | 25 |
| 84 | F 28 | 0.0039 0.0033 0.0193 | 1.25 | 6.302 | 25 |
| 85 | F 29 | 0.0200 0.0000 0.0000 | 0.97 | 5.100 | 26 |
| 86 | F 29 | 0.0035 0.0197 0.0000 | 1.20 | 5.817 | 25 |
| 87 | F 29 | 0.0039 0.0033 0.0193 | 3.67 | 17.924 | 25 |
| 88 | F 30 | 0.0200 0.0000 0.0000 | 0.71 | 3.370 | 25 |
| 89 | F 30 | 0.0035 0.0197 0.0000 | 0.44 | 2.774 | 25 |
| 90 | F 30 | 0.0039 0.0033 0.0193 | 1.66 | 6.777 | 26 |
| 91 | F 31 | 0.0200 0.0000 0.0000 | 0.70 | 3.291 | 25 |
| 92 | F 31 | 0.0035 0.0197 0.0000 | 0.65 | 3.036 | 25 |
| 93 | F 31 | 0.0039 0.0033 0.0193 | 4.75 | 23.715 | 25 |
| 94 | F 32 | 0.0200 0.0000 0.0000 | 1.72 | 9.374 | 25 |
| 95 | F 32 | 0.0035 0.0197 0.0000 | 2.90 | 15.534 | 25 |
| 96 | F 32 | 0.0039 0.0033 0.0193 | 0.96 | 5.079 | 25 |
| 97 | F 33 | 0.0200 0.0000 0.0000 | 2.84 | 13.957 | 26 |
| 98 | F 33 | 0.0035 0.0197 0.0000 | 1.19 | 6.261 | 25 |
| 99 | F 33 | 0.0039 0.0033 0.0193 | 1.24 | 5.940 | 26 |
| 100 | F 34 | 0.0200 0.0000 0.0000 | 0.95 | 4.731 | 25 |
| 101 | F 34 | 0.0035 0.0197 0.0000 | 3.28 | 16.537 | 25 |
| 102 | F 34 | 0.0039 0.0033 0.0193 | 0.99 | 4.456 | 5 |
| 103 | F 35 | 0.0200 0.0000 0.0000 | 0.76 | 3.315 | 25 |
| 104 | F 35 | 0.0035 0.0197 0.0000 | 0.87 | 3.504 | 26 |
| 105 | F 35 | 0.0039 0.0033 0.0193 | 4.34 | 22.695 | 25 |
| 106 | F 36 | 0.0200 0.0000 0.0000 | 2.45 | 12.480 | 26 |
| 107 | F 36 | 0.0035 0.0197 0.0000 | 1.18 | 5.710 | 26 |
| 108 | F 36 | 0.0039 0.0033 0.0193 | 1.05 | 5.210 | 25 |
| 109 | F 37 | 0.0200 0.0000 0.0000 | 1.71 | 8.571 | 26 |
| 110 | F 37 | 0.0035 0.0197 0.0000 | 4.18 | 20.614 | 26 |
| 111 | F 37 | 0.0039 0.0033 0.0193 | 3.00 | 14.479 | 26 |
| 112 | F 38 | 0.0200 0.0000 0.0000 | 0.89 | 5.210 | 25 |
| 113 | F 38 | 0.0035 0.0197 0.0000 | 2.10 | 11.220 | 25 |
| 114 | F 38 | 0.0039 0.0033 0.0193 | 0.63 | 2.709 | 25 |
| 115 | F 39 | 0.0200 0.0000 0.0000 | 1.80 | 8.511 | 25 |
| 116 | F 39 | 0.0035 0.0197 0.0000 | 0.74 | 3.567 | 25 |
| 117 | F 39 | 0.0039 0.0033 0.0193 | 1.91 | 8.916 | 26 |
| 118 | F 40 | 0.0200 0.0000 0.0000 | 1.53 | 7.573 | 26 |
| 119 | F 40 | 0.0035 0.0197 0.0000 | 0.84 | 4.348 | 25 |
| 120 | F 40 | 0.0039 0.0033 0.0193 | 4.14 | 19.895 | 26 |
| 121 | F 41 | 0.0200 0.0000 0.0000 | 0.97 | 4.939 | 25 |
| 122 | F 41 | 0.0035 0.0197 0.0000 | 2.22 | 10.909 | 26 |
| 123 | F 41 | 0.0039 0.0033 0.0193 | 2.99 | 14.785 | 25 |
| 124 | F 42 | 0.0200 0.0000 0.0000 | 0.85 | 4.846 | 25 |
| 125 | F 42 | 0.0035 0.0197 0.0000 | 1.18 | 5.387 | 25 |
| 126 | F 42 | 0.0039 0.0033 0.0193 | 4.08 | 18.803 | 25 |
| 127 | F 43 | 0.0200 0.0000 0.0000 | 0.90 | 4.461 | 26 |
| 128 | F 43 | 0.0035 0.0197 0.0000 | 2.22 | 11.213 | 26 |
| 129 | F 43 | 0.0039 0.0033 0.0193 | 2.45 | 12.328 | 26 |
| 130 | F 44 | 0.0200 0.0000 0.0000 | 2.92 | 15.190 | 25 |
| 131 | F 44 | 0.0035 0.0197 0.0000 | 0.77 | 3.945 | 25 |
| 132 | F 44 | 0.0039 0.0033 0.0193 | 1.40 | 6.430 | 25 |
| 133 | Ge 45 | 0.0200 0.0000 0.0000 | 7.03 | 34.254 | 25 |
| 134 | Ge 45 | 0.0035 0.0197 0.0000 | 7.80 | 38.452 | 25 |
| 135 | Ge 45 | 0.0039 0.0033 0.0193 | 6.85 | 30.446 | 40 |
| 136 | Ge 46 | 0.0200 0.0000 0.0000 | 7.28 | 35.360 | 25 |
| 137 | Ge 46 | 0.0035 0.0197 0.0000 | 7.29 | 36.564 | 26 |
| 138 | Ge 46 | 0.0039 0.0033 0.0193 | 6.58 | 35.300 | 25 |
| 139 | Ge 47 | 0.0200 0.0000 0.0000 | 6.20 | 31.174 | 25 |
| 140 | Ge 47 | 0.0035 0.0197 0.0000 | 9.55 | 47.524 | 25 |
| 141 | Ge 47 | 0.0039 0.0033 0.0193 | 9.16 | 45.891 | 25 |
| 142 | Ru 48 | 0.0200 0.0000 0.0000 | 9.57 | 48.426 | 25 |
| 143 | Ru 48 | 0.0035 0.0197 0.0000 | 10.01 | 50.633 | 25 |
| 144 | Ru 48 | 0.0039 0.0033 0.0193 | 11.82 | 57.332 | 25 |
| 145 | Ru 49 | 0.0200 0.0000 0.0000 | 10.41 | 51.880 | 25 |
| 146 | Ru 49 | 0.0035 0.0197 0.0000 | 10.38 | 51.894 | 25 |
| 147 | Ru 49 | 0.0039 0.0033 0.0193 | 10.83 | 53.659 | 25 |
| 148 | Ru 50 | 0.0200 0.0000 0.0000 | 9.30 | 47.079 | 25 |
| 149 | Ru 50 | 0.0035 0.0197 0.0000 | 10.31 | 52.176 | 25 |
| 150 | Ru 50 | 0.0039 0.0033 0.0193 | 10.87 | 55.253 | 25 |
| 151 | Hg 51 | 0.0200 0.0000 0.0000 | 1.73 | 8.942 | 25 |
| 152 | Hg 51 | 0.0035 0.0197 0.0000 | 1.24 | 5.748 | 25 |
| 153 | Hg 51 | 0.0039 0.0033 0.0193 | 2.46 | 11.001 | 25 |
| 154 | Hg 52 | 0.0200 0.0000 0.0000 | 1.82 | 9.181 | 26 |
| 155 | Hg 52 | 0.0035 0.0197 0.0000 | 1.07 | 5.579 | 26 |
| 156 | Hg 52 | 0.0039 0.0033 0.0193 | 2.21 | 9.943 | 25 |
| 157 | Pb 53 | 0.0200 0.0000 0.0000 | 3.10 | 15.257 | 25 |
| 158 | Pb 53 | 0.0035 0.0197 0.0000 | 1.94 | 10.272 | 25 |
| 159 | Pb 53 | 0.0039 0.0033 0.0193 | 3.03 | 15.561 | 26 |
| 160 | Pb 54 | 0.0200 0.0000 0.0000 | 4.73 | 22.966 | 25 |
| 161 | Pb 54 | 0.0035 0.0197 0.0000 | 5.69 | 28.129 | 26 |
| 162 | Pb 54 | 0.0039 0.0033 0.0193 | 5.09 | 24.984 | 25 |
| 163 | Pb 55 | 0.0200 0.0000 0.0000 | 1.08 | 5.379 | 25 |
| 164 | Pb 55 | 0.0035 0.0197 0.0000 | 1.02 | 4.460 | 26 |
| 165 | Pb 55 | 0.0039 0.0033 0.0193 | 1.08 | 7.142 | 25 |
| 166 | Pb 56 | 0.0200 0.0000 0.0000 | 6.37 | 31.603 | 26 |
| 167 | Pb 56 | 0.0035 0.0197 0.0000 | 3.90 | 19.288 | 26 |
| 168 | Pb 56 | 0.0039 0.0033 0.0193 | 4.19 | 22.052 | 25 |
| 169 | F 1 | −0.0200 −0.0000 −0.0000 | 3.41 | 16.967 | 25 |
| 170 | F 1 | −0.0035 −0.0197 −0.0000 | 1.02 | 5.151 | 25 |
| 171 | F 1 | −0.0039 −0.0033 −0.0193 | 1.55 | 7.439 | 25 |
| 172 | F 2 | −0.0200 −0.0000 −0.0000 | 4.49 | 23.698 | 25 |
| 173 | F 2 | −0.0035 −0.0197 −0.0000 | 1.26 | 6.692 | 25 |
| 174 | F 2 | −0.0039 −0.0033 −0.0193 | 1.07 | 5.167 | 26 |
| 175 | F 3 | −0.0200 −0.0000 −0.0000 | 1.05 | 5.403 | 26 |
| 176 | F 3 | −0.0035 −0.0197 −0.0000 | 4.08 | 21.387 | 5 |
| 177 | F 3 | −0.0039 −0.0033 −0.0193 | 0.75 | 3.840 | 26 |
| 178 | F 4 | −0.0200 −0.0000 −0.0000 | 2.66 | 14.002 | 26 |
| 179 | F 4 | −0.0035 −0.0197 −0.0000 | 0.89 | 4.504 | 25 |
| 180 | F 4 | −0.0039 −0.0033 −0.0193 | 1.46 | 6.812 | 25 |
| 181 | F 5 | −0.0200 −0.0000 −0.0000 | 1.21 | 5.786 | 25 |
| 182 | F 5 | −0.0035 −0.0197 −0.0000 | 0.96 | 4.699 | 25 |
| 183 | F 5 | −0.0039 −0.0033 −0.0193 | 2.85 | 14.431 | 26 |
| 184 | F 6 | −0.0200 −0.0000 −0.0000 | 1.06 | 5.038 | 25 |
| 185 | F 6 | −0.0035 −0.0197 −0.0000 | 2.34 | 11.583 | 25 |
| 186 | F 6 | −0.0039 −0.0033 −0.0193 | 2.65 | 13.410 | 25 |
| 187 | F 7 | −0.0200 −0.0000 −0.0000 | 0.68 | 3.380 | 25 |
| 188 | F 7 | −0.0035 −0.0197 −0.0000 | 1.86 | 9.072 | 25 |
| 189 | F 7 | −0.0039 −0.0033 −0.0193 | 2.34 | 11.938 | 25 |
| 190 | F 8 | −0.0200 −0.0000 −0.0000 | 1.50 | 7.313 | 26 |
| 191 | F 8 | −0.0035 −0.0197 −0.0000 | 0.77 | 4.411 | 25 |
| 192 | F 8 | −0.0039 −0.0033 −0.0193 | 3.26 | 15.252 | 26 |
| 193 | F 9 | −0.0200 −0.0000 −0.0000 | 1.72 | 8.500 | 25 |
| 194 | F 9 | −0.0035 −0.0197 −0.0000 | 1.18 | 6.164 | 25 |
| 195 | F 9 | −0.0039 −0.0033 −0.0193 | 1.49 | 7.199 | 25 |
| 196 | F 10 | −0.0200 −0.0000 −0.0000 | 3.58 | 19.389 | 25 |
| 197 | F 10 | −0.0035 −0.0197 −0.0000 | 1.40 | 8.783 | 25 |
| 198 | F 10 | −0.0039 −0.0033 −0.0193 | 0.83 | 5.070 | 25 |
| 199 | F 11 | −0.0200 −0.0000 −0.0000 | 0.85 | 4.346 | 25 |
| 200 | F 11 | −0.0035 −0.0197 −0.0000 | 3.69 | 18.146 | 26 |
| 201 | F 11 | −0.0039 −0.0033 −0.0193 | 0.78 | 3.752 | 25 |
| 202 | F 12 | −0.0200 −0.0000 −0.0000 | 1.09 | 5.455 | 25 |
| 203 | F 12 | −0.0035 −0.0197 −0.0000 | 1.19 | 6.017 | 25 |
| 204 | F 12 | −0.0039 −0.0033 −0.0193 | 2.98 | 14.423 | 25 |
| 205 | F 13 | −0.0200 −0.0000 −0.0000 | 1.88 | 9.565 | 25 |
| 206 | F 13 | −0.0035 −0.0197 −0.0000 | 5.63 | 29.267 | 25 |
| 207 | F 13 | −0.0039 −0.0033 −0.0193 | 1.01 | 5.314 | 25 |
| 208 | F 14 | −0.0200 −0.0000 −0.0000 | 3.31 | 16.327 | 25 |
| 209 | F 14 | −0.0035 −0.0197 −0.0000 | 1.69 | 8.836 | 25 |
| 210 | F 14 | −0.0039 −0.0033 −0.0193 | 0.80 | 4.236 | 26 |
| 211 | F 15 | −0.0200 −0.0000 −0.0000 | 0.97 | 5.091 | 25 |
| 212 | F 15 | −0.0035 −0.0197 −0.0000 | 3.80 | 19.299 | 26 |
| 213 | F 15 | −0.0039 −0.0033 −0.0193 | 0.93 | 4.437 | 25 |
| 214 | F 16 | −0.0200 −0.0000 −0.0000 | 1.15 | 5.771 | 25 |
| 215 | F 16 | −0.0035 −0.0197 −0.0000 | 3.42 | 16.309 | 25 |
| 216 | F 16 | −0.0039 −0.0033 −0.0193 | 0.96 | 4.016 | 25 |
| 217 | F 17 | −0.0200 −0.0000 −0.0000 | 3.85 | 18.303 | 25 |
| 218 | F 17 | −0.0035 −0.0197 −0.0000 | 1.35 | 6.577 | 25 |
| 219 | F 17 | −0.0039 −0.0033 −0.0193 | 1.04 | 4.455 | 25 |
| 220 | F 18 | −0.0200 −0.0000 −0.0000 | 1.60 | 6.762 | 26 |
| 221 | F 18 | −0.0035 −0.0197 −0.0000 | 0.31 | 1.859 | 25 |
| 222 | F 18 | −0.0039 −0.0033 −0.0193 | 1.72 | 6.883 | 25 |
| 223 | F 19 | −0.0200 −0.0000 −0.0000 | 3.76 | 19.012 | 25 |
| 224 | F 19 | −0.0035 −0.0197 −0.0000 | 1.05 | 5.130 | 25 |
| 225 | F 19 | −0.0039 −0.0033 −0.0193 | 1.39 | 6.445 | 25 |
| 226 | F 20 | −0.0200 −0.0000 −0.0000 | 2.03 | 9.902 | 26 |
| 227 | F 20 | −0.0035 −0.0197 −0.0000 | 0.59 | 3.131 | 26 |
| 228 | F 20 | −0.0039 −0.0033 −0.0193 | 1.89 | 9.089 | 26 |
| 229 | F 21 | −0.0200 −0.0000 −0.0000 | 0.79 | 3.984 | 25 |
| 230 | F 21 | −0.0035 −0.0197 −0.0000 | 1.92 | 9.679 | 25 |
| 231 | F 21 | −0.0039 −0.0033 −0.0193 | 1.44 | 7.212 | 25 |
| 232 | F 22 | −0.0200 −0.0000 −0.0000 | 0.59 | 3.426 | 25 |
| 233 | F 22 | −0.0035 −0.0197 −0.0000 | 1.09 | 4.740 | 26 |
| 234 | F 22 | −0.0039 −0.0033 −0.0193 | 1.72 | 7.394 | 25 |
| 235 | F 23 | −0.0200 −0.0000 −0.0000 | 2.18 | 10.900 | 26 |
| 236 | F 23 | −0.0035 −0.0197 −0.0000 | 0.40 | 1.806 | 25 |
| 237 | F 23 | −0.0039 −0.0033 −0.0193 | 5.36 | 26.749 | 26 |
| 238 | F 24 | −0.0200 −0.0000 −0.0000 | 2.54 | 12.513 | 26 |
| 239 | F 24 | −0.0035 −0.0197 −0.0000 | 0.52 | 2.577 | 25 |
| 240 | F 24 | −0.0039 −0.0033 −0.0193 | 0.57 | 3.681 | 26 |
| 241 | F 25 | −0.0200 −0.0000 −0.0000 | 1.38 | 6.573 | 26 |
| 242 | F 25 | −0.0035 −0.0197 −0.0000 | 2.68 | 13.463 | 25 |
| 243 | F 25 | −0.0039 −0.0033 −0.0193 | 0.72 | 4.145 | 25 |
| 244 | F 26 | −0.0200 −0.0000 −0.0000 | 4.61 | 22.831 | 26 |
| 245 | F 26 | −0.0035 −0.0197 −0.0000 | 1.60 | 8.202 | 25 |
| 246 | F 26 | −0.0039 −0.0033 −0.0193 | 0.73 | 4.212 | 25 |
| 247 | F 27 | −0.0200 −0.0000 −0.0000 | 0.68 | 3.404 | 25 |
| 248 | F 27 | −0.0035 −0.0197 −0.0000 | 4.68 | 23.195 | 25 |
| 249 | F 27 | −0.0039 −0.0033 −0.0193 | 0.61 | 3.405 | 25 |
| 250 | F 28 | −0.0200 −0.0000 −0.0000 | 0.93 | 4.399 | 25 |
| 251 | F 28 | −0.0035 −0.0197 −0.0000 | 2.10 | 10.369 | 25 |
| 252 | F 28 | −0.0039 −0.0033 −0.0193 | 1.27 | 6.365 | 26 |
| 253 | F 29 | −0.0200 −0.0000 −0.0000 | 1.06 | 5.065 | 26 |
| 254 | F 29 | −0.0035 −0.0197 −0.0000 | 1.14 | 5.951 | 26 |
| 255 | F 29 | −0.0039 −0.0033 −0.0193 | 3.17 | 16.305 | 25 |
| 256 | F 30 | −0.0200 −0.0000 −0.0000 | 0.63 | 3.326 | 25 |
| 257 | F 30 | −0.0035 −0.0197 −0.0000 | 0.67 | 2.768 | 25 |
| 258 | F 30 | −0.0039 −0.0033 −0.0193 | 1.02 | 6.601 | 25 |
| 259 | F 31 | −0.0200 −0.0000 −0.0000 | 0.63 | 3.406 | 25 |
| 260 | F 31 | −0.0035 −0.0197 −0.0000 | 0.59 | 3.146 | 25 |
| 261 | F 31 | −0.0039 −0.0033 −0.0193 | 5.22 | 26.186 | 25 |
| 262 | F 32 | −0.0200 −0.0000 −0.0000 | 2.06 | 9.523 | 26 |
| 263 | F 32 | −0.0035 −0.0197 −0.0000 | 3.07 | 14.298 | 25 |
| 264 | F 32 | −0.0039 −0.0033 −0.0193 | 1.10 | 5.176 | 25 |
| 265 | F 33 | −0.0200 −0.0000 −0.0000 | 2.81 | 14.131 | 25 |
| 266 | F 33 | −0.0035 −0.0197 −0.0000 | 1.30 | 6.235 | 25 |
| 267 | F 33 | −0.0039 −0.0033 −0.0193 | 1.12 | 5.909 | 25 |
| 268 | F 34 | −0.0200 −0.0000 −0.0000 | 0.94 | 4.671 | 25 |
| 269 | F 34 | −0.0035 −0.0197 −0.0000 | 3.66 | 18.242 | 25 |
| 270 | F 34 | −0.0039 −0.0033 −0.0193 | 0.78 | 4.446 | 25 |
| 271 | F 35 | −0.0200 −0.0000 −0.0000 | 0.58 | 3.420 | 25 |
| 272 | F 35 | −0.0035 −0.0197 −0.0000 | 0.54 | 3.577 | 26 |
| 273 | F 35 | −0.0039 −0.0033 −0.0193 | 4.31 | 20.646 | 25 |
| 274 | F 36 | −0.0200 −0.0000 −0.0000 | 2.71 | 13.374 | 25 |
| 275 | F 36 | −0.0035 −0.0197 −0.0000 | 1.11 | 5.751 | 25 |
| 276 | F 36 | −0.0039 −0.0033 −0.0193 | 1.04 | 5.215 | 25 |
| 277 | F 37 | −0.0200 −0.0000 −0.0000 | 1.72 | 8.634 | 26 |
| 278 | F 37 | −0.0035 −0.0197 −0.0000 | 4.45 | 22.577 | 25 |
| 279 | F 37 | −0.0039 −0.0033 −0.0193 | 2.89 | 15.099 | 25 |
| 280 | F 38 | −0.0200 −0.0000 −0.0000 | 1.23 | 5.322 | 26 |
| 281 | F 38 | −0.0035 −0.0197 −0.0000 | 2.24 | 10.487 | 25 |
| 282 | F 38 | −0.0039 −0.0033 −0.0193 | 0.46 | 2.675 | 25 |
| 283 | F 39 | −0.0200 −0.0000 −0.0000 | 1.58 | 8.382 | 26 |
| 284 | F 39 | −0.0035 −0.0197 −0.0000 | 0.67 | 3.573 | 26 |
| 285 | F 39 | −0.0039 −0.0033 −0.0193 | 1.55 | 8.490 | 26 |
| 286 | F 40 | −0.0200 −0.0000 −0.0000 | 1.50 | 7.577 | 25 |
| 287 | F 40 | −0.0035 −0.0197 −0.0000 | 0.92 | 4.467 | 26 |
| 288 | F 40 | −0.0039 −0.0033 −0.0193 | 4.15 | 21.541 | 25 |
| 289 | F 41 | −0.0200 −0.0000 −0.0000 | 1.00 | 4.909 | 25 |
| 290 | F 41 | −0.0035 −0.0197 −0.0000 | 2.22 | 11.214 | 25 |
| 291 | F 41 | −0.0039 −0.0033 −0.0193 | 2.80 | 14.156 | 25 |
| 292 | F 42 | −0.0200 −0.0000 −0.0000 | 1.07 | 4.742 | 25 |
| 293 | F 42 | −0.0035 −0.0197 −0.0000 | 0.98 | 5.428 | 26 |
| 294 | F 42 | −0.0039 −0.0033 −0.0193 | 3.88 | 21.106 | 25 |
| 295 | F 43 | −0.0200 −0.0000 −0.0000 | 0.86 | 4.365 | 25 |
| 296 | F 43 | −0.0035 −0.0197 −0.0000 | 2.16 | 10.726 | 26 |
| 297 | F 43 | −0.0039 −0.0033 −0.0193 | 2.35 | 11.702 | 25 |
| 298 | F 44 | −0.0200 −0.0000 −0.0000 | 2.96 | 14.050 | 25 |
| 299 | F 44 | −0.0035 −0.0197 −0.0000 | 0.78 | 3.759 | 25 |
| 300 | F 44 | −0.0039 −0.0033 −0.0193 | 1.16 | 6.374 | 25 |
| 301 | Ge 45 | −0.0200 −0.0000 −0.0000 | 7.17 | 36.360 | 25 |
| 302 | Ge 45 | −0.0035 −0.0197 −0.0000 | 7.87 | 39.903 | 25 |
| 303 | Ge 45 | −0.0039 −0.0033 −0.0193 | 6.41 | 34.684 | 40 |
| 304 | Ge 46 | −0.0200 −0.0000 −0.0000 | 7.34 | 36.912 | 25 |
| 305 | Ge 46 | −0.0035 −0.0197 −0.0000 | 7.54 | 37.281 | 26 |
| 306 | Ge 46 | −0.0039 −0.0033 −0.0193 | 7.47 | 35.042 | 26 |
| 307 | Ge 47 | −0.0200 −0.0000 −0.0000 | 5.77 | 28.057 | 25 |
| 308 | Ge 47 | −0.0035 −0.0197 −0.0000 | 9.77 | 49.208 | 25 |
| 309 | Ge 47 | −0.0039 −0.0033 −0.0193 | 9.77 | 47.589 | 5 |
| 310 | Ru 48 | −0.0200 −0.0000 −0.0000 | 9.67 | 47.823 | 25 |
| 311 | Ru 48 | −0.0035 −0.0197 −0.0000 | 10.19 | 50.424 | 25 |
| 312 | Ru 48 | −0.0039 −0.0033 −0.0193 | 11.01 | 56.961 | 25 |
| 313 | Ru 49 | −0.0200 −0.0000 −0.0000 | 10.40 | 52.193 | 25 |
| 314 | Ru 49 | −0.0035 −0.0197 −0.0000 | 10.09 | 50.534 | 25 |
| 315 | Ru 49 | −0.0039 −0.0033 −0.0193 | 10.58 | 53.408 | 25 |
| 316 | Ru 50 | −0.0200 −0.0000 −0.0000 | 9.52 | 47.032 | 25 |
| 317 | Ru 50 | −0.0035 −0.0197 −0.0000 | 10.55 | 52.096 | 25 |
| 318 | Ru 50 | −0.0039 −0.0033 −0.0193 | 11.18 | 55.013 | 25 |
| 319 | Hg 51 | −0.0200 −0.0000 −0.0000 | 1.90 | 9.222 | 26 |
| 320 | Hg 51 | −0.0035 −0.0197 −0.0000 | 1.03 | 5.648 | 25 |
| 321 | Hg 51 | −0.0039 −0.0033 −0.0193 | 2.00 | 11.369 | 25 |
| 322 | Hg 52 | −0.0200 −0.0000 −0.0000 | 1.87 | 9.301 | 25 |
| 323 | Hg 52 | −0.0035 −0.0197 −0.0000 | 1.12 | 5.476 | 26 |
| 324 | Hg 52 | −0.0039 −0.0033 −0.0193 | 1.83 | 10.345 | 5 |
| 325 | Pb 53 | −0.0200 −0.0000 −0.0000 | 2.93 | 14.903 | 25 |
| 326 | Pb 53 | −0.0035 −0.0197 −0.0000 | 2.17 | 10.175 | 25 |
| 327 | Pb 53 | −0.0039 −0.0033 −0.0193 | 3.21 | 15.630 | 25 |
| 328 | Pb 54 | −0.0200 −0.0000 −0.0000 | 4.56 | 23.481 | 25 |
| 329 | Pb 54 | −0.0035 −0.0197 −0.0000 | 5.53 | 27.896 | 25 |
| 330 | Pb 54 | −0.0039 −0.0033 −0.0193 | 4.97 | 25.376 | 25 |
| 331 | Pb 55 | −0.0200 −0.0000 −0.0000 | 0.98 | 4.946 | 26 |
| 332 | Pb 55 | −0.0035 −0.0197 −0.0000 | 0.79 | 4.583 | 25 |
| 333 | Pb 55 | −0.0039 −0.0033 −0.0193 | 1.71 | 6.780 | 26 |
| 334 | Pb 56 | −0.0200 −0.0000 −0.0000 | 6.19 | 31.217 | 25 |
| 335 | Pb 56 | −0.0035 −0.0197 −0.0000 | 3.89 | 19.677 | 25 |
| 336 | Pb 56 | −0.0039 −0.0033 −0.0193 | 4.60 | 21.967 | 26 |

## The run that the report quotes

```
DAV:  19    -0.679615217501E+03    0.22372E-03   -0.19430E-04 20704   0.141E-01    0.603E-02
DAV:  20    -0.679615070230E+03    0.14727E-03   -0.19868E-04 23320   0.124E-01    0.373E-02
DAV:  21    -0.679615026015E+03    0.44215E-04   -0.23803E-04 22944   0.841E-02    0.433E-02
DAV:  22    -0.679615005706E+03    0.20308E-04   -0.56322E-05 20560   0.586E-02    0.261E-02
DAV:  23    -0.679614986556E+03    0.19151E-04   -0.12490E-05 13064   0.698E-02    0.157E-02
DAV:  24    -0.679614989768E+03   -0.32124E-05   -0.67073E-05 20144   0.368E-02    0.106E-02
DAV:  25    -0.679614990410E+03   -0.64175E-06   -0.10190E-05 13880   0.163E-02
   1 F= -.67961499E+03 E0= -.67961499E+03  d E =-.185759E-17  mag=     8.0001
```

```
  FREE ENERGIE OF THE ION-ELECTRON SYSTEM (eV)
  ---------------------------------------------------
  free  energy   TOTEN  =      -679.61499041 eV

  energy  without entropy=     -679.61499041  energy(sigma->0) =     -679.61499041
 POSITION                                       TOTAL-FORCE (eV/Angst)
 -----------------------------------------------------------------------------------
      8.44079      7.63806      2.12943         0.003709      0.000259      0.007910
      7.54952      4.47678      4.08096         0.083095      0.033042      0.069687
      5.19797      5.73217      4.06229        -0.010753      0.047276      0.058658
      3.97066      1.34271      5.57846        -0.004572      0.003266      0.011043
      1.46670      0.14260      0.77045        -0.000350      0.001262      0.004355
      3.23441      4.25253      0.96397        -0.001077     -0.005208     -0.007878
      4.20343      1.87222      1.12233        -0.007160      0.002705     -0.010777
      1.68887      2.60730      5.02497        -0.000276     -0.007934      0.019036
      9.71226      4.06107     12.73639         0.002762     -0.004640     -0.003081
      8.07712      5.91247     12.44411        -0.015863     -0.016784     -0.013095
      2.68464      6.22486      2.70700        -0.002812      0.008901      0.007221
      9.66257      8.05623      4.30222        -0.000978     -0.002887      0.011679
      3.43275      3.66990      6.72729         0.008268      0.003980     -0.003327
      4.58665      4.50479     12.43547        -0.005353     -0.005442     -0.002582
      8.55503      2.01376      2.38480         0.001361     -0.005543      0.006552
      6.21480      2.13457      3.88299        -0.002456      0.061707      0.063005
      3.95119      3.40576      3.85651         0.087350      0.034141      0.060754
      8.45624      4.56216      1.41150         0.021892     -0.003496      0.021078
      2.65481      0.63192      3.07183        -0.005220     -0.000763      0.006588
      7.32042      7.04623      4.93323         0.003035     -0.009060      0.010600
      1.97650      5.35887      5.17292        -0.002241     -0.001409      0.002688
      5.85233      6.82116      1.49059        -0.001313      0.017969      0.013875
      5.12262      6.41870      6.72563         0.000856     -0.005075     -0.009956
      4.60293      2.12925     10.69095         0.004512      0.001339     -0.010717
      3.23203      4.43949      9.83186         0.000784      0.006188     -0.011956
      8.70594      5.53856      9.82438         0.002090     -0.000347     -0.009239
      5.92393      4.59106      8.84307        -0.000365      0.001868     -0.012195
      8.31169      8.57024      7.06536         0.000925      0.003462     -0.001411
     10.14478      5.80002      7.73422         0.002323     -0.000338     -0.005856
      8.45358      8.60534     11.42119        -0.005210      0.012272     -0.027144
      5.78495      3.80805      5.82465         0.014753     -0.034730      0.508246
      3.09536      8.04147      6.52353         0.010830      0.011285      0.002711
      4.31606      6.57773      9.11115         0.005181      0.001589     -0.008681
      9.91379      7.78698      9.19756         0.001281     -0.000560     -0.008147
      5.81959      4.05950      2.13222         0.004397      0.001528      0.368451
      7.51459      5.79581      7.30387        -0.007167     -0.007204     -0.000886
      6.67872      7.50124      8.98621        -0.003309     -0.006352     -0.011275
     11.36586      8.81842     12.32540         0.011039      0.009489     -0.009051
      9.25400      2.57309     10.27259        -0.009064     -0.001200     -0.011523
      3.40015      1.50301      8.14879        -0.001561      0.003322     -0.005474
      5.89471      6.32082     11.17383        -0.001784      0.000944     -0.009753
     10.67248      6.47101     11.25062         0.004994     -0.009996     -0.026670
      6.89068      3.83493     11.33047         0.000899     -0.007377     -0.008788
      8.94904      2.73292      7.56626         0.006970      0.001716     -0.009222
      2.34112      7.96325      2.51866        -0.003920      0.000414     -0.040553
     10.33159      6.07988      9.53676        -0.004046      0.001641      0.045609
      5.93796      6.17880      8.19468         0.001951      0.014839      0.046438
      5.76368      3.97977      4.01766        -0.209396     -0.139469     -1.139575
      2.58827      2.07136      6.60397        -0.015579     -0.017779     -0.009984
      6.35931      5.17355     12.52469         0.022102      0.015146      0.044420
      6.26598      8.06400      3.23861         0.005808      0.015095     -0.036473
      1.88108      4.00289      3.08830         0.031927     -0.004506     -0.036911
      6.95993      5.48925      0.18596        -0.026534     -0.019529      0.049601
      9.03302      6.95303      6.11935         0.004667      0.006342     -0.011052
      7.12896      2.06500      9.46664         0.001774     -0.007379      0.043828
      3.02228      2.90860     11.60954        -0.003178      0.002020      0.029198
 -----------------------------------------------------------------------------------
    total drift:                                0.006440     -0.035088     -0.020083
```

## Frequencies at the wave vectors that the supercell holds, in THz

Further known sources of error: the phonons' missing dipole–dipole term.
